# A search for the first reaction for F2-14: Mn5Co3F26

Its self-consistent runs, the preliminary ones and those for corrections included. Energies and band edges depend on the cutoff and k-points, and different programs and functionals share no zero
| Program | Functional | Cutoff (eV) | Cell | Å³/atom | k-points | Energy (eV) | Pressure (GPa) | Largest force (eV/Å) |
| --- | --- | --- | --- | --- | --- | --- | --- | --- |
| VASP | r2scan+rvv10 (spin) | 500 | Mn4F16 | 12.759 | 8 | −160.50794 |  | 0.4167 |
| VASP | r2scan+rvv10 (spin) | 600 | Mn4F16 | 11.637 | 6 | −160.60097 | −0.020 | 0.0167 |
| VASP | r2scan+rvv10 | 500 | Mn4F16 | 11.637 | 8 | −150.71320 |  | 0.6230 |
| VASP | r2scan+rvv10 (spin) | 500 | Mn4F16 | 11.637 | 8 | −160.61188 |  | 0.0432 |
| VASP | r2scan+rvv10 (spin) | 500 | Mn4F16 | 11.637 | 10 | −160.62402 |  | 0.0879 |
| VASP | r2scan+rvv10 (spin) | 500 | Mn4F16 | 11.637 | 8 | −160.61039 |  | 0.0365 |
| VASP | r2scan+rvv10 (spin) | 500 | Mn8F32 | 11.637 | 7 | −321.16891 |  | 0.0856 |
| VASP | r2scan+rvv10 (spin) | 500 | Mn4F16 | 11.637 | 11 | −160.61370 |  | 0.0407 |
| VASP | r2scan+rvv10 (spin) | 600 | Mn4F16 | 11.637 | 27 | −160.61209 | −0.062 | 0.0689 |
| VASP | r2scan+rvv10 (spin) | 500 | Co1F6Mn1 | 11.317 | 14 | −67.31991 |  | 0.3071 |
| VASP | r2scan+rvv10 (spin) | 600 | Co1F6Mn1 | 11.270 | 14 | −66.93527 | 0.104 | 0.0128 |
| VASP | r2scan+rvv10 (spin) | 600 | Co1F6Mn1 | 11.283 | 18 | −66.93738 | 0.001 | 0.0049 |
| VASP | r2scan+rvv10 | 500 | Co1F6Mn1 | 11.283 | 30 | −63.59828 |  | 1.2166 |
| VASP | r2scan+rvv10 (spin) | 500 | Co1F6Mn1 | 11.283 | 30 | −66.89870 |  | 0.0152 |
| VASP | r2scan+rvv10 (spin) | 500 | Co1F6Mn1 | 11.283 | 30 | −66.45992 |  | 0.8894 |
| VASP | r2scan+rvv10 (spin) | 500 | Co1F6Mn1 | 11.283 | 30 | −67.39042 |  | 0.1288 |
| VASP | r2scan+rvv10 (spin) | 500 | Co2F12Mn2 | 11.283 | 52 | −134.71378 |  | 0.1288 |
| VASP | r2scan+rvv10 (spin) | 500 | Co1F6Mn1 | 11.283 | 36 | −66.90143 |  | 0.0157 |
| VASP | r2scan+rvv10 (spin) | 500 | Co2F12Mn2 | 11.283 | 52 | −134.75014 |  | 0.1306 |
| VASP | r2scan+rvv10 (spin) | 500 | Co2F12Mn2 | 11.283 | 15 | −134.72156 |  | 0.3004 |
| VASP | r2scan+rvv10 (spin) | 500 | Co2F12Mn2 | 11.283 | 52 | −134.72108 |  | 0.2615 |
| VASP | r2scan+rvv10 (spin) | 500 | Co1F6Mn1 | 12.875 | 23 | −66.75743 |  | 0.9738 |
| VASP | r2scan+rvv10 (spin) | 500 | Co1F6Mn1 | 12.875 | 23 | −66.83354 |  | 0.7562 |
| VASP | r2scan+rvv10 (spin) | 500 | Co2F12Mn2 | 12.875 | 36 | −133.55981 |  | 0.9381 |
| VASP | r2scan+rvv10 (spin) | 500 | Co1F6Mn1 | 12.875 | 24 | −66.75858 |  | 0.9743 |
| VASP | r2scan+rvv10 (spin) | 500 | Co1F6Mn1 | 11.281 | 51 | −67.28013 |  | 0.2717 |
| VASP | r2scan+rvv10 (spin) | 500 | Co1F6Mn1 | 11.283 | 19 | −66.90094 |  | 0.0146 |
| VASP | r2scan+rvv10 (spin) | 500 | Co1F6Mn1 | 11.281 | 51 | −67.28376 |  | 0.3619 |
| VASP | r2scan+rvv10 (spin) | 500 | Co1F6Mn1 | 11.281 | 51 | −67.37059 |  | 0.2479 |
| VASP | r2scan+rvv10 (spin) | 500 | Co1F6Mn1 | 11.281 | 51 | −67.37201 |  | 0.2110 |
| VASP | r2scan+rvv10 (spin) | 600 | Co1F6Mn1 | 11.036 | 14 | −67.44081 | −0.118 | 0.0252 |
| VASP | r2scan+rvv10 (spin) | 500 | F4 | 16.223 | 26 | −11.47967 |  | 0.2208 |
| VASP | r2scan+rvv10 | 600 | F4 | 12.840 | 18 | −11.53380 | 0.093 | 0.0359 |
| VASP | r2scan+rvv10 | 600 | F4 | 13.051 | 21 | −11.53625 | −0.015 | 0.0033 |
| VASP | r2scan+rvv10 | 600 | F4 | 13.051 | 105 | −11.53615 | −0.109 | 0.0034 |
| VASP | r2scan+rvv10 (spin) | 500 | Al2F6 | 10.828 | 13 | −61.48663 |  | 0.0070 |
| VASP | r2scan+rvv10 | 600 | Al2F6 | 10.349 | 10 | −61.48807 | 0.080 | 0.0012 |
| VASP | r2scan+rvv10 | 600 | Al2F6 | 10.349 | 40 | −61.48836 | 0.125 | 0.0000 |
| VASP | r2scan+rvv10 (spin) | 500 | Al2F6 | 10.782 | 21 | −61.34499 |  | 0.3597 |
| VASP | r2scan+rvv10 | 600 | Al2F6 | 10.380 | 17 | −61.48847 | −0.014 | 0.0049 |
| VASP | r2scan+rvv10 | 600 | Al2F6 | 10.380 | 72 | −61.48805 | −0.012 | 0.0048 |
| VASP | r2scan+rvv10 (spin) | 500 | Al6F18 | 12.402 | 7 | −183.97774 |  | 0.0616 |
| VASP | r2scan+rvv10 | 600 | Al6F18 | 11.964 | 7 | −184.06105 | −0.131 | 0.0185 |
| VASP | r2scan+rvv10 | 600 | Al6F18 | 11.964 | 18 | −184.06290 | −0.093 | 0.0186 |
| VASP | r2scan+rvv10 (spin) | 500 | Co2Al2F10 | 11.303 | 14 | −113.49288 |  | 0.0628 |
| VASP | r2scan+rvv10 (spin) | 600 | Co2Al2F10 | 11.315 | 11 | −113.28915 | 0.051 | 0.0044 |
| VASP | r2scan+rvv10 | 500 | Co2Al2F10 | 11.315 | 12 | −109.20489 |  | 0.9326 |
| VASP | r2scan+rvv10 (spin) | 500 | Co2Al2F10 | 11.315 | 12 | −113.26297 |  | 0.0215 |
| VASP | r2scan+rvv10 (spin) | 500 | Co2Al2F10 | 11.315 | 12 | −113.48857 |  | 0.1591 |
| VASP | r2scan+rvv10 (spin) | 500 | Co4Al4F20 | 11.315 | 11 | −227.00330 |  | 0.1807 |
| VASP | r2scan+rvv10 (spin) | 500 | Co2Al2F10 | 11.315 | 17 | −113.26756 |  | 0.0218 |
| VASP | r2scan+rvv10 (spin) | 500 | Co4Al4F20 | 11.315 | 9 | −226.89233 |  | 0.1657 |
| VASP | r2scan+rvv10 (spin) | 500 | Co2Al2F10 | 11.315 | 14 | −113.26330 |  | 0.0204 |
| VASP | r2scan+rvv10 (spin) | 500 | Co4Al4F20 | 11.315 | 11 | −227.00503 |  | 0.1812 |
| VASP | r2scan+rvv10 (spin) | 600 | Co4Al4F20 | 11.261 | 7 | −227.05924 | 0.032 | 0.0169 |
| VASP | r2scan+rvv10 (spin) | 600 | Co2Al2F10 | 11.315 | 50 | −113.51326 | −0.185 | 0.1588 |
